# Phonons of O6 in DFT: BaSrV3PbO9

Calculated with VASP (r²SCAN+rVV10) and phonopy.

## The displacements

| Run | Atom | Displacement (Å) | Energy above the undisplaced cell (meV) | Restoring force over displacement (eV/Å²) | Electronic steps |
| --- | --- | --- | --- | --- | --- |
| 1 | O 1 | −0.0107 −0.0053 −0.0160 | 1.88 | 7.794 | 33 |
| 2 | O 1 | −0.0089 0.0179 0.0000 | 1.79 | 7.791 | 34 |
| 3 | O 6 | −0.0107 −0.0053 −0.0160 | 1.67 | 7.367 | 34 |
| 4 | O 6 | −0.0089 0.0179 0.0000 | 1.95 | 8.582 | 34 |
| 5 | O 11 | −0.0107 −0.0053 −0.0160 | 1.84 | 7.550 | 33 |
| 6 | O 11 | −0.0089 0.0179 0.0000 | 1.90 | 8.597 | 33 |
| 7 | V 16 | −0.0107 −0.0053 −0.0160 | 2.63 | 14.565 | 34 |
| 8 | V 16 | −0.0089 0.0179 0.0000 | 3.41 | 15.882 | 33 |
| 9 | Ba 21 | −0.0107 −0.0053 −0.0160 | 2.09 | 9.772 | 33 |
| 10 | Ba 21 | −0.0089 0.0179 0.0000 | 2.26 | 10.135 | 34 |
| 11 | O 26 | −0.0107 −0.0053 −0.0160 | 1.99 | 8.637 | 35 |
| 12 | O 26 | −0.0089 0.0179 0.0000 | 1.97 | 8.553 | 33 |
| 13 | O 31 | −0.0107 −0.0053 −0.0160 | 2.47 | 12.121 | 33 |
| 14 | O 31 | −0.0089 0.0179 0.0000 | 1.81 | 7.773 | 33 |
| 15 | O 36 | −0.0107 −0.0053 −0.0160 | 1.94 | 8.246 | 33 |
| 16 | O 36 | −0.0089 0.0179 0.0000 | 2.14 | 9.686 | 33 |
| 17 | V 41 | −0.0107 −0.0053 −0.0160 | 3.93 | 16.529 | 33 |
| 18 | V 41 | −0.0089 0.0179 0.0000 | 3.44 | 16.132 | 34 |
| 19 | Sr 46 | −0.0107 −0.0053 −0.0160 | 1.29 | 6.629 | 33 |
| 20 | Sr 46 | −0.0089 0.0179 0.0000 | 1.56 | 6.556 | 33 |
| 21 | O 51 | −0.0107 −0.0053 −0.0160 | 1.79 | 8.177 | 33 |
| 22 | O 51 | −0.0089 0.0179 0.0000 | 1.82 | 7.795 | 33 |
| 23 | O 56 | −0.0107 −0.0053 −0.0160 | 2.36 | 9.686 | 33 |
| 24 | O 56 | −0.0089 0.0179 0.0000 | 1.48 | 6.213 | 33 |
| 25 | O 61 | −0.0107 −0.0053 −0.0160 | 1.61 | 7.247 | 33 |
| 26 | O 61 | −0.0089 0.0179 0.0000 | 2.31 | 10.250 | 33 |
| 27 | V 66 | −0.0107 −0.0053 −0.0160 | 3.81 | 16.882 | 34 |
| 28 | V 66 | −0.0089 0.0179 0.0000 | 3.34 | 15.422 | 33 |
| 29 | Pb 71 | −0.0107 −0.0053 −0.0160 | 1.73 | 4.323 | 35 |
| 30 | Pb 71 | −0.0089 0.0179 0.0000 | 1.10 | 4.295 | 34 |
| 31 | O 1 | 0.0107 0.0053 0.0160 | 1.68 | 7.811 | 34 |
| 32 | O 6 | 0.0107 0.0053 0.0160 | 1.70 | 7.333 | 33 |
| 33 | O 11 | 0.0107 0.0053 0.0160 | 1.64 | 7.466 | 35 |
| 34 | V 16 | 0.0107 0.0053 0.0160 | 3.70 | 14.771 | 34 |
| 35 | Ba 21 | 0.0107 0.0053 0.0160 | 2.27 | 9.701 | 33 |
| 36 | O 26 | 0.0107 0.0053 0.0160 | 1.92 | 8.617 | 33 |
| 37 | O 31 | 0.0107 0.0053 0.0160 | 2.87 | 12.174 | 35 |
| 38 | O 36 | 0.0107 0.0053 0.0160 | 1.83 | 8.229 | 34 |
| 39 | V 41 | 0.0107 0.0053 0.0160 | 3.13 | 16.451 | 34 |
| 40 | Sr 46 | 0.0107 0.0053 0.0160 | 1.86 | 6.636 | 34 |
| 41 | O 51 | 0.0107 0.0053 0.0160 | 1.98 | 8.253 | 35 |
| 42 | O 56 | 0.0107 0.0053 0.0160 | 1.97 | 9.816 | 34 |
| 43 | O 61 | 0.0107 0.0053 0.0160 | 1.82 | 7.403 | 32 |
| 44 | V 66 | 0.0107 0.0053 0.0160 | 3.43 | 17.265 | 35 |
| 45 | Pb 71 | 0.0107 0.0053 0.0160 | 0.44 | 4.321 | 35 |
| 46 | O 1 | 0.0089 −0.0179 0.0000 | 1.78 | 7.782 | 33 |
| 47 | O 6 | 0.0089 −0.0179 0.0000 | 1.97 | 8.602 | 33 |
| 48 | O 11 | 0.0089 −0.0179 0.0000 | 1.91 | 8.632 | 33 |
| 49 | V 16 | 0.0089 −0.0179 0.0000 | 3.41 | 15.853 | 32 |
| 50 | Ba 21 | 0.0089 −0.0179 0.0000 | 2.25 | 10.153 | 35 |
| 51 | O 26 | 0.0089 −0.0179 0.0000 | 1.94 | 8.547 | 33 |
| 52 | O 31 | 0.0089 −0.0179 0.0000 | 1.80 | 7.796 | 34 |
| 53 | O 36 | 0.0089 −0.0179 0.0000 | 2.13 | 9.661 | 35 |
| 54 | V 41 | 0.0089 −0.0179 0.0000 | 3.44 | 16.133 | 33 |
| 55 | Sr 46 | 0.0089 −0.0179 0.0000 | 1.55 | 6.556 | 34 |
| 56 | O 51 | 0.0089 −0.0179 0.0000 | 1.78 | 7.764 | 35 |
| 57 | O 56 | 0.0089 −0.0179 0.0000 | 1.50 | 6.235 | 33 |
| 58 | O 61 | 0.0089 −0.0179 0.0000 | 2.28 | 10.294 | 33 |
| 59 | V 66 | 0.0089 −0.0179 0.0000 | 3.34 | 15.414 | 34 |
| 60 | Pb 71 | 0.0089 −0.0179 0.0000 | 1.09 | 4.279 | 35 |

## The run that the report quotes

```
DAV:  29    -0.121690071987E+04   -0.17533E-03   -0.36576E-04 40880   0.116E-01    0.142E-01
DAV:  30    -0.121690077425E+04   -0.54387E-04   -0.26491E-04 41440   0.927E-02    0.813E-02
DAV:  31    -0.121690077117E+04    0.30828E-05   -0.10421E-04 38248   0.656E-02    0.302E-02
DAV:  32    -0.121690077116E+04    0.56316E-08   -0.30495E-05 33744   0.320E-02    0.251E-02
DAV:  33    -0.121690078165E+04   -0.10484E-04   -0.97805E-06 19776   0.289E-02    0.152E-02
DAV:  34    -0.121690078393E+04   -0.22855E-05   -0.80873E-06 19920   0.189E-02    0.116E-02
DAV:  35    -0.121690078375E+04    0.18781E-06   -0.30016E-06 16512   0.177E-02
   1 F= -.12169008E+04 E0= -.12168432E+04  d E =-.115232E+00  mag=    15.0001
```

```
  FREE ENERGIE OF THE ION-ELECTRON SYSTEM (eV)
  ---------------------------------------------------
  free  energy   TOTEN  =     -1216.90078375 eV

  energy  without entropy=    -1216.78555177  energy(sigma->0) =    -1216.84316776
 POSITION                                       TOTAL-FORCE (eV/Angst)
 -----------------------------------------------------------------------------------
     -7.74253     -1.93563     -3.81891         0.009006      0.000189     -0.005780
     -3.87126     -1.93563     -3.81891        -0.005577      0.001132     -0.003876
     -3.87126      5.80690     -3.81891         0.009570     -0.002803      0.000462
     -7.74253      1.93563     -3.81891        -0.000027      0.002052      0.001396
     -3.87126      1.93563     -3.81891        -0.011593     -0.000678      0.003900
     -5.80690     -1.93563     -5.83502         0.001689      0.000753      0.008570
     -5.80690      5.80690     -5.83502        -0.000498      0.000002     -0.013389
     -9.67816      1.93563     -5.83502         0.000259     -0.000791     -0.012545
     -5.80690      1.93563     -5.83502        -0.000323     -0.000123     -0.012649
     -1.93563      1.93563     -5.83502        -0.000535      0.000341     -0.011743
     -9.67816      3.87127     -3.81891         0.001497      0.008006     -0.005303
     -5.80690      3.87127     -3.81891         0.001516      0.009198      0.002381
     -1.93563      3.87126     -3.81891        -0.001402     -0.012261      0.002069
     -5.80690     -0.00000     -3.81891         0.001034     -0.006386     -0.004451
     -1.93563      0.00000     -3.81891        -0.002815      0.002150      0.001375
     -7.74253     -1.93563     -7.84544         0.002210      0.000483     -0.009848
     -3.87126     -1.93563     -7.84544         0.000892     -0.000176     -0.013037
     -3.87126      5.80690     -7.84544        -0.005952      0.000533     -0.000080
     -7.74253      1.93563     -7.84544        -0.000319      0.000923     -0.000473
     -3.87126      1.93563     -7.84544         0.004307     -0.001871     -0.001260
     -5.80690     -1.93563     -9.72200         0.023780      0.012192      0.006206
     -5.80690      5.80690     -9.72200        -0.008932      0.000139     -0.010088
     -9.67816      1.93563     -9.72200         0.001087     -0.003784     -0.006806
     -5.80690      1.93563     -9.72200         0.000128     -0.004197     -0.007466
     -1.93563      1.93563     -9.72200        -0.007680     -0.000085     -0.004178
     -9.67816      3.87127     -7.84544        -0.000272      0.001199     -0.010698
     -5.80690      3.87127     -7.84544        -0.000868     -0.006648     -0.001064
     -1.93563      3.87126     -7.84544         0.000879      0.004456     -0.000309
     -5.80690     -0.00000     -7.84544         0.001176      0.000378     -0.012059
     -1.93563      0.00000     -7.84544        -0.001146      0.001204     -0.000485
     -7.74253     -1.93563    -11.58740        -0.004656      0.010318      0.022509
     -3.87126     -1.93563    -11.58740        -0.006472      0.010711      0.034126
     -3.87126      5.80690    -11.58740        -0.001066     -0.002747     -0.001902
     -7.74253      1.93563    -11.58740         0.005137     -0.004649     -0.002876
     -3.87126      1.93563    -11.58740         0.002447     -0.002932     -0.001131
     -5.80690     -1.93563     -1.87878         0.020069      0.010436      0.005924
     -5.80690      5.80690     -1.87878        -0.008778     -0.001958      0.018132
     -9.67816      1.93563     -1.87878        -0.000146     -0.002312      0.015588
     -5.80690      1.93563     -1.87878         0.002716     -0.004072      0.015193
     -1.93563      1.93563     -1.87878        -0.006827      0.001478      0.012534
     -9.67816      3.87127    -11.58740         0.021545      0.003653      0.025312
     -5.80690      3.87127    -11.58740        -0.004182     -0.008044     -0.001167
     -1.93563      3.87126    -11.58740        -0.004869     -0.005433     -0.001730
     -5.80690     -0.00000    -11.58740         0.022280     -0.002759      0.031209
     -1.93563      0.00000    -11.58740        -0.013209      0.010246     -0.002900
     -5.80690     -1.93563     -3.83460        -0.006225     -0.002998      0.036242
     -5.80690      5.80690     -3.83460        -0.002551     -0.003641     -0.031511
     -9.67816      1.93563     -3.83460        -0.004627      0.006789     -0.029625
     -5.80690      1.93563     -3.83460         0.003179     -0.004113     -0.031165
     -1.93563      1.93563     -3.83460         0.007405      0.002629     -0.027909
     -5.80690     -1.93563     -7.81603        -0.007826     -0.003934      0.116591
     -5.80690      5.80690     -7.81603         0.005979      0.004753      0.033842
     -9.67816      1.93563     -7.81603         0.004642     -0.003577      0.030642
     -5.80690      1.93563     -7.81603        -0.004165      0.005239      0.032228
     -1.93563      1.93563     -7.81603        -0.003591     -0.005020      0.027641
     -5.79622     -1.93029    -11.59218        -0.164962     -0.081862     -0.284664
     -5.80690      5.80690    -11.60823         0.064297      0.002164     -0.008198
     -9.67816      1.93563    -11.60823        -0.006679      0.023736     -0.005964
     -5.80690      1.93563    -11.60823        -0.010330      0.027958     -0.005208
     -1.93563      1.93563    -11.60823         0.057343     -0.002124     -0.003370
      0.00000      0.00000     -9.71906        -0.008951     -0.005461     -0.029352
     -7.74253      3.87126     -9.71906         0.016940     -0.030877     -0.004644
     -3.87127      3.87126     -9.71906         0.000573      0.001509     -0.015448
     -7.74253     -0.00000     -9.71906        -0.022650      0.008944     -0.015561
     -3.87126      0.00000     -9.71906         0.031300      0.034477      0.008961
      0.00000      0.00000     -5.82717         0.001039      0.000959     -0.007835
     -7.74253      3.87126     -5.82717        -0.001047      0.000069     -0.008068
     -3.87127      3.87126     -5.82717        -0.000130      0.000131     -0.009180
     -7.74253     -0.00000     -5.82717         0.000586     -0.001521     -0.007738
     -3.87126      0.00000     -5.82717        -0.000508      0.000413     -0.007973
      0.00000      0.00000     -1.91050         0.037174      0.041218      0.065720
     -7.74253      3.87126     -1.91050        -0.029141      0.010763      0.034294
     -3.87127      3.87126     -1.91050         0.000336      0.001715      0.035209
     -7.74253     -0.00000     -1.91050         0.019936     -0.038965      0.047858
     -3.87126      0.00000     -1.91050        -0.012425     -0.006836      0.016593
 -----------------------------------------------------------------------------------
    total drift:                                0.001394      0.000500      0.123980
```

## Frequencies at the wave vectors that the supercell holds, in THz

(−0.400, −0.200, 0.000): 1.17 1.45 1.51 2.72 3.32 3.57 3.61 3.86 3.89 4.45 5.03 5.63 6.10 6.33 6.61 6.92 7.05 7.25 7.44 7.75 7.97 8.54 9.03 9.19 9.76 10.14 10.28 10.66 10.83 10.99 11.58 11.65 12.10 12.24 12.43 13.08 13.38 13.82 14.02 14.28 14.43 14.94 15.21 15.62 17.01

(0.200, −0.400, 0.000): 1.22 1.45 1.55 2.72 3.31 3.57 3.60 3.86 3.89 4.47 4.98 5.65 6.10 6.37 6.56 6.90 7.04 7.25 7.43 7.78 8.00 8.56 9.03 9.19 9.75 10.12 10.24 10.67 10.84 10.99 11.57 11.63 12.13 12.29 12.45 13.05 13.36 13.82 14.02 14.29 14.42 14.94 15.21 15.63 17.00
